# The study of self-trapping for S1: CsNa5O3

Its other runs
| Program | Run | Functional | Cutoff or basis | Atoms | k-mesh | Energy (eV) | Levels round the gap (eV) |
| --- | --- | --- | --- | --- | --- | --- | --- |
| VASP | supercell | pbesol | 300 eV | 90 | one point | −345.51000 | 1.678 1.686 4.291 4.467 |
| VASP | supercell | r2scan+rvv10 | 420 eV | 90 | one point | −706.25584 | 1.078 1.080 4.193 4.437 |
| VASP | neutral supercell distorted for a carrier | pbesol | 300 eV | 90 | one point | −345.18144 | 2.169 2.232 4.096 4.568 |
| VASP | neutral supercell distorted for a carrier | pbesol | 300 eV | 90 | one point | −345.18271 | 2.188 2.232 4.138 4.541 |
| VASP | neutral supercell distorted for a carrier | pbesol | 300 eV | 90 | one point | −344.96988 | 2.147 2.204 4.247 4.491 |
| VASP | neutral supercell distorted for a carrier | r2scan+rvv10 | 420 eV | 90 | one point | −705.96382 | 1.531 1.601 4.024 4.503 |
| VASP | neutral supercell distorted for a carrier | r2scan+rvv10 | 420 eV | 90 | one point | −705.78739 | 1.467 1.507 4.228 4.338 |
| VASP | supercell | pbesol | 300 eV | 90 | one point | −345.50978 | 1.673 1.681 4.297 4.460 |
| VASP | supercell | pbesol | 300 eV | 90 | one point | −345.51008 | 1.675 1.684 4.296 4.461 |
| VASP | neutral supercell distorted for a carrier | pbesol | 300 eV | 90 | one point | −345.25459 | 2.026 2.136 4.096 4.570 |
| VASP | neutral supercell distorted for a carrier | pbesol | 300 eV | 90 | one point | −345.26498 | 2.014 2.120 4.104 4.566 |
| VASP | neutral supercell distorted for a carrier | pbesol | 300 eV | 90 | one point | −345.27247 | 2.014 2.100 4.104 4.567 |
| VASP | neutral supercell distorted for a carrier | pbesol | 300 eV | 90 | one point | −345.26981 | 2.026 2.106 4.096 4.570 |
| VASP | neutral supercell distorted for a carrier | pbesol | 300 eV | 90 | one point | −345.29166 | 2.009 2.056 4.104 4.567 |
| VASP | neutral supercell distorted for a carrier | pbesol | 300 eV | 90 | one point | −345.06444 | 2.167 2.254 4.031 4.582 |
| VASP | neutral supercell distorted for a carrier | r2scan+rvv10 | 420 eV | 90 | one point | −706.00070 | 1.419 1.546 4.021 4.506 |
